# Carrier masses: Mn2Zn3Cu2Ni2Cl18, polymorph S1409

The nominal charges in Mn2Zn3Cu2Ni2Cl18 are Mn +2, Zn +2, Cu +2, Ni +2 and Cl -1.

Band edges (VASP, r²SCAN+U without spin–orbit coupling; interpolated by BoltzTraP2)
| State | Share that it stands for at 300 K | k-points | Valence top (eV) | Conduction bottom (eV) | Gap (eV) | Fit's miss at held-out points (meV) |
| --- | --- | --- | --- | --- | --- | --- |
| S1409 | 1.00 | 76 | 2.330 | 3.502 | 1.172 | 0.4 |

Spins
U − J is 1.7 eV on Mn d, as fixed by matching half of HSE06's gap in this compound; 2.3 eV on Ni d, as fixed by matching HSE06's moment in this compound; 3.3 eV on Cu d, as fixed by matching HSE06's moment in this compound. The moments were started parallel, which needn't be the lowest order, and the cell ended with 32.0 μB. That state is kept at every temperature. That parts the two spins' edges by 650 meV for holes and over 1.2 eV for electrons. Once heat disorders the moments both spins would count alike, which can double a band's effective density of states and add up to (k/e) ln 2 to the size of its Seebeck coefficient.

Effective masses at 300 K and a net doping of 10¹⁷ per cm³, in mₑ (BoltzTraP2; the conductivity mass is the harmonic mean of three perpendicular axes; k and [u v w], a lattice direction within 8°, refer to the cell that was run, which may be oblique and unlike the conventional one, and directions in round brackets are Cartesian in its frame; ± is the largest change with a tenth of the k-points left out)
| State | Carriers | Edge at k | Valleys there, with spin | Band's width (eV) | Conductivity mass | Lightest | Heaviest | Density-of-states mass |
| --- | --- | --- | --- | --- | --- | --- | --- | --- |
| S1409 | holes | (0, 0, 0) | 1 | 0.10 | 7.49 ± 0.03 | 2.6 along [1 0 0] | over 30 along (0.00, −0.01, 1.00) | 5.1 |
| S1409 | electrons | (0.5, 0.5, 0) | 1 | 0.05 | 29.5 ± 0.1 | 10 along [1 0 0] | over 30 along (0.00, −0.11, 0.99) | 6.2 |

The undoped crystal, with the gap for atoms at rest as these bands have it
| State | T (K) | Gap (eV) | N_c (per cm³) | N_v (per cm³) | Carriers of each kind (per cm³) |
| --- | --- | --- | --- | --- | --- |
| S1409 | 300 | 1.17 | 3.9×10²⁰ | 2.9×10²⁰ | 4.8×10¹⁰ |
| S1409 | 600 | 1.17 | 6.6×10²⁰ | 6.3×10²⁰ | 7.7×10¹⁵ |
| S1409 | 900 | 1.17 | 9.3×10²⁰ | 1.0×10²¹ | 5.1×10¹⁷ |

No mobility from the Boltzmann equation
For holes and electrons: Moments that heat has disordered would scatter the carriers and change their bands, which this calculation leaves out.

Wall time and hardware
VASP, r²SCAN+U, the density and the bands at 76 k-points, with their fit; 54 atoms; 9427 s on 60 CPUs (AMD EPYC)
BoltzTraP2, four fits of the bands with their transport sums; 54 atoms; 23 s on 4 CPUs (Intel Xeon)
